# Local structure and the atoms' vibrations: CsRbZn3AuH9, polymorph S36

The nominal charges in CsRbZn3AuH9 are Cs +1, Rb +1, Zn +2, Au +1 and H -1.

Local structure and the atoms' vibrations of polymorph S36: near contacts, from the learned potential's harmonic phonons
| Pair | Contacts in the primitive cell | Mean length (Å) | Static variance (Å²) | Thermal σ² at 20 K (Å²) | At 300 K | Range of lengths (Å) | Range of σ² at 300 K |
| --- | --- | --- | --- | --- | --- | --- | --- |
| H–H | 6 | 0.748 | 0.0000 | 0.0078 | 0.0078 | 0.748 to 0.749 | 0.0078 to 0.0078 |
| Zn–H | 32 | 1.717 | 0.0087 | 0.0143 | 0.0151 | 1.584 to 1.869 | 0.0099 to 0.0238 |
| Rb–H | 49 | 3.033 | 0.0260 | 0.0385 | 0.0817 | 2.769 to 3.404 | 0.0334 to 0.2267 |
| Cs–H | 34 | 3.098 | 0.0214 | 0.0353 | 0.0647 | 2.841 to 3.393 | 0.0313 to 0.1576 |
| H–Au | 4 | 1.737 | 0.0000 | 0.0114 | 0.0117 | 1.730 to 1.740 | 0.0115 to 0.0119 |
| Rb–Zn | 17 | 3.716 | 0.0183 | 0.0053 | 0.0305 | 3.456 to 3.910 | 0.0180 to 0.0524 |
| Cs–Au | 6 | 3.624 | 0.0080 | 0.0044 | 0.0367 | 3.533 to 3.771 | 0.0283 to 0.0532 |

The atoms' vibrations in S36, where β is the reduced partition function ratio for a nominal isotope one unit heavier than the element's mean mass
| Element | Kinetic energy at 300 K (meV) | Mean force constant (N/m) | 1000 ln β per mass unit at 300 K | At 600 K |
| --- | --- | --- | --- | --- |
| H | 96.57 | 106 | 1113.36 | 406.30 |
| Zn | 41.04 | 141 | 1.32 | 0.37 |
| Rb | 39.16 | 26 | 0.17 | 0.04 |
| Cs | 39.06 | 30 | 0.08 | 0.02 |
| Au | 39.66 | 150 | 0.17 | 0.05 |

Limits and warnings
The motion is harmonic, so the peaks are symmetric. These values have no error bar of their own. In a shaken cell the potential's harmonic forces are 1.01 times r²SCAN+rVV10's, and σ² goes as the inverse square root of that ratio when cold and as its inverse when hot.
For these phonons DFT's structure of S36 was relaxed afresh in the learned potential, which changed it by 0.4% in volume and up to 0.46 Å in an atom's place. The phonons are those of the result, which can differ from the search's structure too.
In S36 80% of the rms force at 100 K isn't harmonic, so its values at that temperature and above are rough.
No separate long-range electric term is added to the phonons, so the splitting of longitudinal from transverse optical modes is missing at Γ and rough near it.
The Rb–H shell has no clear end, as the next distance after 3.404 Å is 3.746 Å.
The Cs–H shell has no clear end, as the next distance after 3.393 Å is 3.550 Å.
No G(r) is given for neutrons, since the mean scattering length that divides it is near zero or isn't tabulated.
Hydrogen's ln β is rough, since it is first order in a mass that doubles.

Wall time and hardware
The phonons, the pair distributions and the neutron spectra together, in the learned potential, for S36 (60 atoms in the cell): 42 s on one H100 and 20 CPU cores, both shared with up to five other calculations.
